# Thermal expansion and heat capacity: MoXeO3, polymorph S51

The nominal charges in MoXeO3 are Mo +4, Xe +2 and O -2.

The phonons here are calculated in the learned interatomic potential that was used for the structure search.

## Polymorph S51

The structure (P-1, 30 atoms) was taken from DFT and relaxed again in the learned potential, since phonons need a structure at rest in the forces that are used. Its volume went from 24.607 to 24.334 Å³ per atom, a change of −1.1%, and the furthest that an atom moved within the cell was 0.118 Å. The conventional cell is then a = 5.384, b = 8.350 and c = 17.256 Å, with α = 76.9°, β = 87.3° and γ = 75.0°.

The force constants come from moving each of the 30 atoms of the primitive cell by ±0.02 Å along three axes, in a supercell of 1680 atoms. On a mesh of 14×10×4 wave vectors, which avoids Γ, the frequencies reach 30.94 THz and average 10.05 THz. As interpolated, the lowest is imaginary, at 0.08i THz, and the 0.06% of the modes that are imaginary or under 0.1 THz are left out of every sum.

The softest interpolated modes were calculated again in supercells that hold their wave vectors, which are given in the conventional cell's reciprocal axes.

| q | Atoms in the supercell | Lowest mode as interpolated (THz) | Calculated directly (THz) |
| --- | --- | --- | --- |
| (−3/29, −4/29, 4/29) | 870 | 0.12i | 0.22 |
| (0, 1/6, 1/2) | 180 | 0.08i | 0.11 |

The harmonic modes give the following.

| T (K) | Heat capacity at a fixed cell (J/(K mol of atoms)) | Vibrational entropy (J/(K mol of atoms)) |
| --- | --- | --- |
| 50 | 7.22 | 7.96 |
| 100 | 11.34 | 14.30 |
| 150 | 14.36 | 19.50 |
| 200 | 16.50 | 23.95 |
| 250 | 18.10 | 27.81 |
| 300 | 19.33 | 31.22 |
| 350 | 20.29 | 34.28 |
| 400 | 21.05 | 37.04 |
| 450 | 21.66 | 39.55 |
| 500 | 22.14 | 41.86 |
| 600 | 22.85 | 45.97 |
| 700 | 23.33 | 49.53 |
| 800 | 23.67 | 52.67 |
| 900 | 23.91 | 55.47 |
| 1000 | 24.09 | 58.00 |

As a test, six supercells were drawn from the harmonic phonons' own distribution of displacements, with zero-point motion. This is the rms force that the harmonic constants miss in them, as a share of the whole, at the first of 100, 300 and 600 K where it passes 40%. The test's supercell is smaller than the phonons', and has harmonic constants of its own. A large share need not shift an element's mean frequency much.

| T (K) | All atoms of S51 | O | Mo | Xe |
| --- | --- | --- | --- | --- |
| 100 | 18% | 17% | 19% | 48% |
| 600 | 45% | 42% | 39% | 89% |

Polymorph S51's thermal expansion couldn't be calculated. To first order, warming to 300 K would strain it by 3.3% in the mean and 10.2% along one direction, and that theory is used only up to 1.7% and 3%. On the 14×10×4 mesh that gives the expansion, which can miss softer modes between its points, its lowest interpolated branch reaches 0.08i THz, and so soft a branch can make the strains from warming far too large. With the force constants interpolated between the supercell's own wave vectors, S51 has imaginary modes down to 0.12i THz, which are left out of any sum that meets them. At q = (−3/29, −4/29, 4/29) in the conventional cell's reciprocal axes, interpolation gives 0.12i THz, and a supercell that holds that wave vector gives 0.22 THz. So that mode is an artefact of the interpolation. In S51 45% of the rms force at 600 K isn't harmonic, so its values at that temperature and above are rough. For Xe in S51 48% of the rms force isn't harmonic at 100 K, so that element's motion is rough from there. No separate long-range electric term is added to the phonons, so the splitting of longitudinal from transverse optical modes is missing at Γ and rough near it. Values above room temperature assume that the phase survives.
